# A search for the voltage window for S1: Ta3Al5Te12N2

Its self-consistent runs, the preliminary ones and those for corrections included. Energies and band edges depend on the cutoff and k-points, and different programs and functionals share no zero
| Program | Functional | Cutoff (eV) | Cell | Å³/atom | k-points | Energy (eV) | Pressure (GPa) | Largest force (eV/Å) |
| --- | --- | --- | --- | --- | --- | --- | --- | --- |
| VASP | r2scan+rvv10 (spin) | 500 | Al2N2 | 10.408 | 21 | −38.05245 |  | 0.0016 |
| VASP | r2scan+rvv10 | 600 | Al2N2 | 10.348 | 15 | −38.04971 | 0.057 | 0.0006 |
| VASP | r2scan+rvv10 | 600 | Al2N2 | 10.348 | 56 | −38.05494 | 0.065 | 0.0033 |
| VASP | r2scan+rvv10 (spin) | 500 | Al16Te24 | 34.931 | 3 | −733.38029 |  | 0.0715 |
| VASP | r2scan+rvv10 | 600 | Al16Te24 | 33.431 | 3 | −733.45529 | 0.019 | 0.0060 |
| VASP | r2scan+rvv10 | 600 | Al16Te24 | 33.431 | 8 | −733.56705 | 0.002 | 0.0239 |
| VASP | r2scan+rvv10 (spin) | 500 | Ta4Te12 | 29.323 | 6 | −511.01486 |  | 0.3734 |
| VASP | r2scan+rvv10 | 600 | Ta4Te12 | 27.647 | 6 | −511.23868 | −0.017 | 0.0194 |
| VASP | r2scan+rvv10 | 600 | Ta4Te12 | 27.647 | 26 | −511.19658 | 0.136 | 0.0947 |
| VASP | r2scan+rvv10 (spin) | 500 | Ta4Te12 | 27.647 | 20 | −511.16764 |  | 0.1150 |
| VASP | r2scan+rvv10 | 500 | Ta4Te12 | 27.647 | 20 | −511.16764 |  | 0.1148 |
| VASP | r2scan+rvv10 | 600 | Ta4Te12 | 27.647 | 35 | −511.19339 | 0.135 | 0.0945 |
| VASP | r2scan+rvv10 (spin) | 500 | Ta3Te6 | 28.478 | 9 | −307.29369 |  | 0.1103 |
| VASP | r2scan+rvv10 (spin) | 600 | Ta3Te6 | 26.796 | 13 | −307.39054 | 0.010 | 0.0181 |
| VASP | r2scan+rvv10 (spin) | 600 | Ta3Te6 | 26.796 | 13 | −307.39055 | 0.007 | 0.0176 |
| VASP | r2scan+rvv10 (spin) | 500 | Ta3Te6 | 26.796 | 35 | −307.34752 |  | 0.1143 |
| VASP | r2scan+rvv10 | 500 | Ta3Te6 | 26.796 | 35 | −307.34752 |  | 0.1135 |
| VASP | r2scan+rvv10 | 600 | Ta3Te6 | 26.796 | 64 | −307.36762 | 0.099 | 0.1019 |
| VASP | r2scan+rvv10 | 600 | Ta3Te6 | 26.804 | 64 | −307.37714 | −0.033 | 0.0131 |
| VASP | r2scan+rvv10 (spin) | 500 | Li2Al2Te4 | 30.043 | 6 | −129.04263 |  | 0.0018 |
| VASP | r2scan+rvv10 | 600 | Li2Al2Te4 | 30.008 | 5 | −128.94276 | 0.006 | 0.0013 |
| VASP | r2scan+rvv10 | 600 | Li2Al2Te4 | 30.008 | 18 | −129.05745 | −0.215 | 0.0519 |
